# Phonons of HoH3 in DFT: Ho2Re3H18

Calculated with VASP (r²SCAN+rVV10) and phonopy.

## The displacements

| Run | Atom | Displacement (Å) | Energy above the undisplaced cell (meV) | Restoring force over displacement (eV/Å²) | Electronic steps |
| --- | --- | --- | --- | --- | --- |
| 1 | H 1 | 0.0069 0.0120 −0.0144 | 0.51 | 3.941 | 8 |
| 2 | H 1 | 0.0069 −0.0120 −0.0144 | 0.76 | 4.326 | 8 |
| 3 | H 10 | 0.0069 0.0120 −0.0144 | 0.76 | 4.617 | 8 |
| 4 | H 10 | 0.0069 −0.0120 −0.0144 | 0.26 | 3.062 | 8 |
| 5 | H 19 | 0.0138 0.0000 0.0144 | 0.65 | 4.128 | 8 |
| 6 | H 19 | 0.0069 0.0120 −0.0144 | 1.13 | 3.637 | 8 |
| 7 | H 28 | 0.0069 0.0120 −0.0144 | 1.04 | 3.377 | 8 |
| 8 | H 28 | 0.0138 0.0000 0.0144 | 0.87 | 5.154 | 8 |
| 9 | H 37 | 0.0069 0.0120 −0.0144 | 0.99 | 4.046 | 8 |
| 10 | H 40 | 0.0069 0.0120 −0.0144 | 0.93 | 3.952 | 8 |
| 11 | H 43 | 0.0069 0.0120 −0.0144 | 0.75 | 4.078 | 8 |
| 12 | H 46 | 0.0069 0.0120 −0.0144 | 0.81 | 4.170 | 8 |
| 13 | Ho 55 | 0.0138 0.0000 0.0144 | 2.47 | 11.795 | 8 |
| 14 | Ho 55 | 0.0069 0.0120 −0.0144 | 2.58 | 12.507 | 8 |
| 15 | Ho 64 | 0.0069 0.0120 −0.0144 | 2.44 | 12.121 | 8 |
| 16 | Ho 64 | 0.0138 0.0000 0.0144 | 2.55 | 11.533 | 8 |
| 17 | H 1 | −0.0069 −0.0120 0.0144 | 1.18 | 3.918 | 8 |
| 18 | H 1 | −0.0069 0.0120 0.0144 | 1.01 | 4.353 | 8 |
| 19 | H 10 | −0.0069 −0.0120 0.0144 | 1.18 | 4.515 | 8 |
| 20 | H 10 | −0.0069 0.0120 0.0144 | 1.00 | 3.074 | 8 |
| 21 | H 19 | −0.0138 0.0000 −0.0144 | 1.11 | 4.134 | 8 |
| 22 | H 19 | −0.0069 −0.0120 0.0144 | 0.39 | 3.649 | 8 |
| 23 | H 28 | −0.0069 −0.0120 0.0144 | 0.43 | 3.410 | 8 |
| 24 | H 28 | −0.0138 0.0000 −0.0144 | 1.25 | 5.060 | 8 |
| 25 | H 37 | −0.0069 −0.0120 0.0144 | 0.71 | 3.897 | 8 |
| 26 | H 40 | −0.0069 −0.0120 0.0144 | 0.77 | 3.988 | 8 |
| 27 | H 43 | −0.0069 −0.0120 0.0144 | 0.98 | 4.258 | 8 |
| 28 | H 46 | −0.0069 −0.0120 0.0144 | 0.92 | 4.169 | 8 |
| 29 | Ho 55 | −0.0138 0.0000 −0.0144 | 2.35 | 11.661 | 8 |
| 30 | Ho 55 | −0.0069 −0.0120 0.0144 | 2.49 | 12.432 | 8 |
| 31 | Ho 64 | −0.0069 −0.0120 0.0144 | 2.54 | 12.166 | 8 |
| 32 | Ho 64 | −0.0138 0.0000 −0.0144 | 2.18 | 11.738 | 8 |

## The run that the report quotes

```
DAV:   2    -0.825352084728E+03   -0.42858E-01   -0.40444E-01  3510   0.255E+00    0.394E+00
DAV:   3    -0.825340934852E+03    0.11150E-01   -0.52390E-02  3495   0.848E-01    0.857E-01
DAV:   4    -0.825342209462E+03   -0.12746E-02   -0.34177E-03  3540   0.275E-01    0.251E-01
DAV:   5    -0.825342134415E+03    0.75047E-04   -0.70112E-04  3645   0.100E-01    0.117E-01
DAV:   6    -0.825342062010E+03    0.72405E-04   -0.13427E-04  3525   0.377E-02    0.186E-02
DAV:   7    -0.825342055085E+03    0.69258E-05   -0.29315E-06  2310   0.930E-03    0.555E-03
DAV:   8    -0.825342054119E+03    0.96586E-06   -0.22029E-06  1845   0.842E-03
   1 F= -.82534205E+03 E0= -.82534186E+03  d E =-.396096E-03
```

```
  FREE ENERGIE OF THE ION-ELECTRON SYSTEM (eV)
  ---------------------------------------------------
  free  energy   TOTEN  =      -825.34205412 eV

  energy  without entropy=     -825.34165802  energy(sigma->0) =     -825.34185607
 POSITION                                       TOTAL-FORCE (eV/Angst)
 -----------------------------------------------------------------------------------
      5.30298      1.62773     -7.11397        -0.006765      0.010440     -0.018552
      8.42436     -3.77865     -0.59311        -0.003129      0.009685     -0.017422
      5.30298      1.62773     -0.59311        -0.005116      0.009158     -0.020184
      8.12230     -0.00000     -7.11397         0.009827      0.000000     -0.016557
      1.87954     -0.00000     -0.59311        -0.000211      0.000000     -0.040779
      8.12230      0.00000     -0.59311         0.010740      0.000000     -0.018189
      5.30298     -1.62773     -0.59311        -0.005116     -0.009158     -0.020184
      5.30298     -1.62773     -7.11397        -0.006765     -0.010440     -0.018552
      8.42436      3.77865     -0.59311        -0.003129     -0.009685     -0.017422
      7.18253     -1.62773      2.66733         0.006238     -0.006992     -0.017279
      7.18253     -1.62773     -3.85354         0.003302     -0.004767     -0.018895
      4.06115      3.77865     -3.85354        -0.004262     -0.001583     -0.030235
      4.36321     -0.00000      2.66733         0.008134      0.000000     -0.018556
      4.36321      0.00000     -3.85354        -0.007880     -0.000000     -0.019257
     10.60597      0.00000     -3.85354        -0.004617      0.000000     -0.019929
      4.06115     -3.77865     -3.85354        -0.004262      0.001583     -0.030235
      7.18253      1.62773      2.66733         0.006238      0.006992     -0.017279
      7.18253      1.62773     -3.85354         0.003302      0.004767     -0.018895
      4.23665     -3.47468     -5.93691        -0.008563     -0.010765      0.013347
      7.35803      1.93170      0.58396        -0.001644     -0.005067      0.020431
      7.35803      1.93170     -5.93691        -0.004279     -0.007275      0.018688
      7.35803     -1.93170     -5.93691        -0.004279      0.007275      0.018688
      4.23665      3.47468     -5.93691        -0.008563      0.010765      0.013347
      7.35803     -1.93170      0.58396        -0.001644      0.005067      0.020431
      4.01222      0.00000      0.58396        -0.001337     -0.000000      0.011720
      4.01222     -0.00000     -5.93691         0.006371     -0.000000      0.019069
     10.25498      0.00000     -5.93691         0.010241      0.000000      0.021928
      8.47329      0.00000     -9.19734        -0.013799      0.000000     -0.000801
      2.23054      0.00000     -2.67648        -0.005994     -0.000000      0.021830
      8.47329      0.00000     -2.67648        -0.004461      0.000000      0.019619
      5.12749     -1.93170     -2.67648         0.001877      0.004405      0.018380
      5.12749     -1.93170     -9.19734         0.001758      0.004006      0.019198
      8.24887      3.47468     -2.67648         0.004163      0.002630      0.020844
      8.24887     -3.47468     -2.67648         0.004163     -0.002630      0.020844
      5.12749      1.93170     -2.67648         0.001877     -0.004405      0.018380
      5.12749      1.93170     -9.19734         0.001758     -0.004006      0.019198
      3.12138     -1.80213     -1.35189        -0.002576      0.002716      0.011367
      9.36413     -1.80213     -1.35189         0.001044     -0.001067      0.010759
      6.24275      3.60426     -1.35189         0.000422     -0.001509      0.011471
      3.12138     -1.80213     -4.61232        -0.000105     -0.001324      0.005859
      9.36413     -1.80213     -4.61232         0.003008      0.001689      0.007455
      6.24275      3.60426     -4.61232        -0.018897      0.018957     -0.001015
      6.24276     -0.00000    -11.84778        -0.051209      0.000000     -0.021946
      6.24276     -0.00000      1.19395         0.002613     -0.000000     -0.008299
      6.24276      0.00000     -5.32691        -0.000537      0.000000     -0.006636
      6.24276     -0.00000     -8.58734        -0.002462      0.000000     -0.003074
      6.24276      0.00000      4.45438         0.003646      0.000000     -0.001572
      6.24276      0.00000     -2.06648        -0.001146      0.000000     -0.004092
      6.24276     -3.60426     -1.35189         0.000422      0.001509      0.011471
      3.12138      1.80213     -1.35189        -0.002576     -0.002716      0.011367
      9.36414      1.80213     -1.35189         0.001044      0.001067      0.010759
      6.24276     -3.60426     -4.61232        -0.018897     -0.018957     -0.001015
      3.12138      1.80213     -4.61232        -0.000105      0.001324      0.005859
      9.36414      1.80213     -4.61232         0.003008     -0.001689      0.007455
      7.27285      1.78417     -8.15698         0.006945     -0.017594     -0.005861
      4.15147     -3.62222     -8.15698        -0.011217      0.004536     -0.019190
      7.27285      1.78417     -1.63612        -0.005033     -0.004403     -0.003317
      7.27285     -1.78417     -1.63612        -0.005033      0.004403     -0.003317
      7.27285     -1.78417     -8.15698         0.006945      0.017594     -0.005861
      4.15147      3.62222     -8.15698        -0.011217     -0.004536     -0.019190
     10.42534      0.00000     -8.15698        -0.007442      0.000000     -0.027214
      4.18258     -0.00000     -1.63612         0.020202      0.000000     -0.001482
      4.18258      0.00000     -8.15698         0.006824      0.000000     -0.001157
      2.04635      0.00000      1.60987         0.171288      0.000000      0.144784
      8.30294     -0.00000      1.62431        -0.012682      0.000000     -0.009063
      8.30294      0.00000     -4.89655        -0.013119      0.000000     -0.008629
      5.21267     -1.78417     -4.89655         0.013469      0.009597     -0.003430
      8.33405      3.62222      1.62431        -0.017173     -0.006056     -0.004674
      5.21267     -1.78417      1.62431        -0.014963      0.025870     -0.003605
      5.21267      1.78417      1.62431        -0.014963     -0.025870     -0.003605
      5.21267      1.78417     -4.89655         0.013469     -0.009597     -0.003430
      8.33405     -3.62222      1.62431        -0.017173      0.006056     -0.004674
 -----------------------------------------------------------------------------------
    total drift:                               -0.000242      0.000001     -0.004708
```

## Frequencies at the wave vectors that the supercell holds, in THz

(0.333, 0.333, −0.333): 2.65 2.65 2.82 2.82 2.82 2.86 2.97 2.97 3.01 3.55 3.57 3.57 4.56 4.56 4.64 4.76 4.76 4.79 14.34 14.34 14.97 14.97 16.05 18.35 20.60 20.60 20.69 21.56 21.56 21.76 23.89 24.10 24.10 24.51 24.51 25.13 28.19 28.19 28.78 28.90 28.90 29.88 30.49 30.78 30.80 30.80 31.25 31.25 33.95 34.34 34.34 35.03 35.03 35.64 36.89 37.24 37.24 37.93 37.93 38.19 40.23 40.23 40.30 40.30 40.37 40.45 42.31 42.31 42.57 42.59 42.59 42.86
